# Excerpts of the DFT runs: Be6Si2SeCl24

Calculated with VASP (r²SCAN+rVV10).

The nominal charges in Be6Si2SeCl24 are Be +2, Si +4, Se +4 and Cl -1.

VASP, the last line of OSZICAR for every state that had DFT:
polymorph F2, state F2-1, 33 atoms: 1 F= -.24238465E+03 E0= -.24238465E+03  d E =-.275918E-16
    E0 / atoms = -242.38465 / 33 = -7.34499 eV
polymorph F1, state F1-1, 33 atoms: 1 F= -.24234407E+03 E0= -.24234407E+03  d E =-.311431E-15
    E0 / atoms = -242.34407 / 33 = -7.34376 eV
polymorph S8, state S8, 33 atoms: 1 F= -.24221936E+03 E0= -.24221936E+03  d E =-.166257E-18
    E0 / atoms = -242.21936 / 33 = -7.33998 eV
polymorph S10, state S10, 33 atoms: 1 F= -.24220839E+03 E0= -.24220839E+03  d E =-.312594E-24
    E0 / atoms = -242.20839 / 33 = -7.33965 eV
polymorph S12, state S12, 33 atoms: 1 F= -.24218752E+03 E0= -.24218752E+03  d E =-.325645E-14
    E0 / atoms = -242.18752 / 33 = -7.33902 eV
polymorph S47, state S47, 33 atoms: 1 F= -.24211427E+03 E0= -.24211427E+03  d E =-.945230E-12
    E0 / atoms = -242.11427 / 33 = -7.33680 eV
polymorph S13, state S13, 33 atoms: 1 F= -.24211166E+03 E0= -.24211166E+03  d E =-.294474E-16
    E0 / atoms = -242.11166 / 33 = -7.33672 eV
polymorph S15, state S15, 33 atoms: 1 F= -.24209436E+03 E0= -.24209436E+03  d E =-.613643E-15
    E0 / atoms = -242.09436 / 33 = -7.33619 eV
polymorph S9, state S9, 33 atoms: 1 F= -.24207033E+03 E0= -.24207033E+03  d E =-.119351E-20
    E0 / atoms = -242.07033 / 33 = -7.33546 eV
polymorph S11, state S11, 33 atoms: 1 F= -.24206605E+03 E0= -.24206605E+03  d E =-.654603E-16
    E0 / atoms = -242.06605 / 33 = -7.33533 eV
polymorph S57, state S57, 33 atoms: 1 F= -.24204653E+03 E0= -.24204653E+03  d E =-.293824E-25
    E0 / atoms = -242.04653 / 33 = -7.33474 eV
polymorph S73, state S73, 33 atoms: 1 F= -.24202621E+03 E0= -.24202621E+03  d E =-.201972E-12
    E0 / atoms = -242.02621 / 33 = -7.33413 eV
polymorph S79, state S79, 33 atoms: 1 F= -.24198775E+03 E0= -.24198775E+03  d E =-.866419E-17
    E0 / atoms = -241.98775 / 33 = -7.33296 eV
polymorph S144, state S144, 33 atoms: 1 F= -.24191499E+03 E0= -.24191499E+03  d E =-.383199E-21
    E0 / atoms = -241.91499 / 33 = -7.33076 eV
polymorph S189, state S189, 33 atoms: 1 F= -.24191006E+03 E0= -.24191006E+03  d E =-.137211E-14
    E0 / atoms = -241.91006 / 33 = -7.33061 eV
polymorph F1, state F1-SQS, 33 atoms: 1 F= -.24171578E+03 E0= -.24171578E+03  d E =-.802246E-21
    E0 / atoms = -241.71578 / 33 = -7.32472 eV
The same for the competing phases that are in no reaction up to 1200 K:
ClSe2 (a lone molecule), 3 atoms: 1 F= -.33443559E+02 E0= -.33443559E+02  d E =-.422493E-17  mag=     1.0000
    E0 / atoms = -33.44356 / 3 = -11.14785 eV
Se2 (a lone molecule), 2 atoms: 1 F= -.26864818E+02 E0= -.26864818E+02  d E =-.127297E-20  mag=     2.0000
    E0 / atoms = -26.86482 / 2 = -13.43241 eV

VASP's OSZICAR for state F2-1:
       N       E                     dE             d eps       ncg     rms          rms(c)
DAV:   1    -0.242421407531E+03   -0.24242E+03   -0.56374E+00  4280   0.844E+00    0.481E+00
DAV:   2    -0.242388925677E+03    0.32482E-01   -0.17058E-01  4584   0.124E+00    0.298E+00
DAV:   3    -0.242385409588E+03    0.35161E-02   -0.84649E-02  4440   0.799E-01    0.461E-01
DAV:   4    -0.242385086339E+03    0.32325E-03   -0.12824E-02  4656   0.351E-01    0.259E-01
DAV:   5    -0.242384769663E+03    0.31668E-03   -0.27403E-03  4616   0.129E-01    0.165E-01
DAV:   6    -0.242384720332E+03    0.49331E-04   -0.37380E-04  4712   0.568E-02    0.643E-02
DAV:   7    -0.242384655239E+03    0.65093E-04   -0.15521E-04  5160   0.520E-02    0.266E-02
DAV:   8    -0.242384656634E+03   -0.13947E-05   -0.12485E-04  4680   0.281E-02    0.241E-02
DAV:   9    -0.242384651794E+03    0.48394E-05   -0.10817E-05  3072   0.122E-02
   1 F= -.24238465E+03 E0= -.24238465E+03  d E =-.275918E-16

VASP's OUTCAR for state F2-1, positions and forces, with the atoms in the order Be Be Be Be Be Be Si Si Cl Cl Cl Cl Cl Cl Cl Cl Cl Cl Cl Cl Cl Cl Cl Cl Cl Cl Cl Cl Cl Cl Cl Cl Se:
 POSITION                                       TOTAL-FORCE (eV/Angst)
 -----------------------------------------------------------------------------------
      3.94048      7.47099     12.23685         0.001128     -0.000794      0.000462
      2.81785      6.94988      9.94398        -0.000605     -0.000749      0.000967
      1.68024      6.38710      7.62539         0.000632     -0.000795     -0.000565
      6.69643      5.87146      5.33013        -0.000665      0.000162     -0.000553
      5.59835      5.35675      3.02029         0.001234     -0.000129     -0.001323
      4.48601      4.84694      0.70838        -0.000605     -0.000102     -0.000273
      2.18147      9.51228      0.53904        -0.000474     -0.000876     -0.001780
      4.42532     10.53105      5.15163        -0.001853     -0.000624     -0.000478
      4.94828      9.10349     12.87694        -0.002353     -0.001167     -0.000432
      3.48164      3.20007      0.07024         0.000453      0.000655     -0.000761
      2.03140      7.78832     11.61294        -0.001154     -0.001854     -0.003213
      4.71681      6.62416     10.55647         0.000447      0.002144      0.001279
      3.10782     11.00217     10.43800         0.000387      0.008115     -0.000942
      5.67625      0.92507      2.14404        -0.001636     -0.004173     -0.004824
      5.97159      9.92452      9.26113        -0.008694     -0.000484     -0.006244
      0.94406      4.48564     12.80993         0.000322     -0.002589      0.003691
      2.65113      8.05269      8.25341        -0.001026     -0.001842     -0.002427
      1.79209      5.27777      9.34626         0.002134      0.002250     -0.001545
      5.92212      6.76396      6.98539         0.000918     -0.004046     -0.001671
      2.45788      5.49223      5.98834        -0.000607      0.001834      0.001859
      3.52495      8.79085      4.65650         0.000065      0.007836      0.005542
      5.01623      3.52797      8.17845         0.000814     -0.002997      0.002293
      1.70917      1.90751      6.73245         0.003948     -0.005800     -0.004809
      4.16581      3.09336     11.32300         0.011221     -0.013571     -0.004175
      6.59944      7.00816      3.64869        -0.000511     -0.001326      0.000301
      5.69952      4.22566      4.69601         0.001454     -0.000446      0.001399
      3.70291      5.70859      2.37628        -0.000378     -0.001144     -0.000596
      6.37875      4.49068      1.35647         0.000223      0.001381      0.001130
      7.38729      7.78903      0.07032         0.000525      0.007667      0.002811
      2.63361      2.41130      3.60629        -0.006146     -0.003318      0.003924
      4.12216      9.15797      0.97575        -0.000054      0.001077      0.002051
      6.34796     10.19466      5.64752         0.004944      0.000073     -0.002662
      3.33760      2.45010      9.43983        -0.004089      0.015634      0.011565
 -----------------------------------------------------------------------------------
    total drift:                               -0.001405     -0.002538      0.002037
